# Thermal expansion and heat capacity: RbCu2BO3, polymorph S1

The nominal charges in RbCu2BO3 are Rb +1, Cu +1, B +3 and O -2.

Thermal expansion and heat capacity of polymorph S1, from harmonic phonons in the learned potential
| At 300 K | Value | Error bar | The bar covers |
| --- | --- | --- | --- |
| Volume expansion, first order (10⁻⁶/K) | 37.4 | ±3.3 | supercell, mesh and strain |
| Grüneisen parameter, αBV/Cv | 0.55 | ±0.05 | supercell, mesh and strain |
| Cp (J/(K mol of atoms)) | 18.29 | ±0.12 | supercell, mesh and strain; the expansion's bar |
| Vibrational entropy (J/(K mol of atoms)) | 26.50 | ±0.07 | supercell, mesh and strain |
| Static bulk modulus (GPa) | 25.0 | ±0.1 | supercell, mesh and strain |
| Cp (J/(g K)) | 0.472 | ±0.003 | supercell, mesh and strain; the expansion's bar |
| Debye temperature of the hot limit, from the mean square frequency (K) | 1056 | not calculated | nothing |

Linear expansion of S1 at 300 K, to first order (10⁻⁶/K)
| Run | Along a | Along b | Along c | Least principal value | Middle | Greatest |
| --- | --- | --- | --- | --- | --- | --- |
| Main | 60.4 | −10.6 | −12.4 | −12.4 | −10.6 | 60.4 |
| Repeated with other settings | 51.2 | −8.0 | −9.1 | −9.1 | −8.0 | 51.2 |

Against temperature
| T (K) | Volume expansion, first order (10⁻⁶/K) | Volume expansion, quasi-harmonic over volume (10⁻⁶/K) | Cp, first order (J/(g K)) | Bulk modulus, quasi-harmonic over volume (GPa) |
| --- | --- | --- | --- | --- |
| 100 | 24.8 | none | 0.288 | none |
| 200 | 34.2 | none | 0.401 | none |
| 300 | 37.4 | none | 0.472 | none |
| 400 | 39.2 | none | 0.521 | none |

Sources of the error bar on the first-order volume expansion of S1, added in quadrature
| Source | Arithmetic | Change (10⁻⁶/K) |
| --- | --- | --- |
| supercell, mesh and strain | 34.13 − 37.44 | −3.31 |

Limits and warnings
No bar covers anharmonicity beyond the quasi-harmonic level or the functional's error.
For S1 the route over volume gave too little to compare with, so the expansion's bar lacks the two theories' difference, which may be its largest part.
In S1 44% of the rms force at 600 K isn't harmonic, so its values at that temperature and above are rough.
No separate long-range electric term is added to the phonons, so the splitting of longitudinal from transverse optical modes is missing at Γ and rough near it.
Values above room temperature assume that the phase survives.

Wall time and hardware
The relaxation and the phonons at rest, under strain and at each volume, with their tests, in the learned potential, for S1 (28 atoms in the cell): 22 s on one H100 and 20 CPU cores, both shared with up to five other calculations.


